# The study of self-trapping for F1-1: Na4SrTe2F2

Its other runs
| Program | Run | Functional | Cutoff or basis | Atoms | k-mesh | Energy (eV) | Levels round the gap (eV) |
| --- | --- | --- | --- | --- | --- | --- | --- |
| VASP | supercell | pbesol | 300 eV | 72 | one point | −284.64993 | 2.255 2.326 5.309 5.500 |
| VASP | supercell | r2scan+rvv10 | 420 eV | 72 | one point | −827.63312 | 1.866 1.950 5.343 5.542 |
| VASP | neutral supercell distorted for a carrier | pbesol | 300 eV | 72 | one point | −284.35107 | 2.445 2.804 5.222 5.431 |
| VASP | neutral supercell distorted for a carrier | pbesol | 300 eV | 72 | one point | −284.28105 | 2.447 2.883 5.224 5.431 |
| VASP | neutral supercell distorted for a carrier | pbesol | 300 eV | 72 | one point | −284.20638 | 2.314 2.761 5.386 5.539 |
| VASP | neutral supercell distorted for a carrier | pbesol | 300 eV | 72 | one point | −284.27650 | 2.453 2.888 5.215 5.426 |
| VASP | neutral supercell distorted for a carrier | pbesol | 300 eV | 72 | one point | −284.28258 | 2.452 2.884 5.220 5.431 |
| VASP | neutral supercell distorted for a carrier | pbesol | 300 eV | 72 | one point | −284.29087 | 2.538 2.787 5.216 5.416 |
| VASP | neutral supercell distorted for a carrier | r2scan+rvv10 | 420 eV | 72 | one point | −827.26616 | 2.079 2.510 5.254 5.472 |
| VASP | neutral supercell distorted for a carrier | r2scan+rvv10 | 420 eV | 72 | one point | −827.27547 | 2.076 2.500 5.255 5.473 |
| VASP | supercell | pbesol | 300 eV | 72 | one point | −284.64911 | 2.257 2.330 5.304 5.497 |
| VASP | supercell | pbesol | 300 eV | 72 | one point | −284.64931 | 2.257 2.330 5.304 5.498 |
| VASP | neutral supercell distorted for a carrier | pbesol | 300 eV | 72 | one point | −284.40210 | 2.406 2.744 5.215 5.427 |
| VASP | neutral supercell distorted for a carrier | pbesol | 300 eV | 72 | one point | −284.47489 | 2.454 2.551 5.217 5.429 |
| VASP | neutral supercell distorted for a carrier | pbesol | 300 eV | 72 | one point | −284.34401 | 2.461 2.808 5.219 5.430 |
| VASP | neutral supercell distorted for a carrier | pbesol | 300 eV | 72 | one point | −284.52695 | 2.410 2.510 5.221 5.433 |
| VASP | neutral supercell distorted for a carrier | r2scan+rvv10 | 420 eV | 72 | one point | −827.32853 | 2.094 2.437 5.256 5.473 |
